# Local structure and the atoms' vibrations: KSe5Br3N4O3, polymorph S20

The nominal charges in KSe5Br3N4O3 are K +1, Se +4, Br -1, N -3 and O -2.

Local structure and the atoms' vibrations of polymorph S20: near contacts, from the learned potential's harmonic phonons
| Pair | Contacts in the primitive cell | Mean length (Å) | Static variance (Å²) | Thermal σ² at 20 K (Å²) | At 300 K | Range of lengths (Å) | Range of σ² at 300 K |
| --- | --- | --- | --- | --- | --- | --- | --- |
| N–N | 8 | 1.098 | 0.0000 | 0.0010 | 0.0010 | 1.097 to 1.099 | 0.0010 to 0.0010 |
| K–N from 2.97 Å | 5 | 3.132 | 0.0122 | 0.0154 | 0.0954 | 2.971 to 3.262 | 0.0427 to 0.1443 |
| K–N from 3.58 Å | 1 | 3.580 | 0.0000 | 0.0336 | 0.3502 | 3.580 to 3.580 | 0.3502 to 0.3502 |
| K–O | 11 | 2.714 | 0.0046 | 0.0072 | 0.0228 | 2.605 to 2.810 | 0.0135 to 0.0348 |
| Se–O | 16 | 1.729 | 0.0155 | 0.0019 | 0.0024 | 1.612 to 1.993 | 0.0014 to 0.0061 |
| Se–Br from 2.33 Å | 11 | 2.409 | 0.0100 | 0.0019 | 0.0045 | 2.333 to 2.667 | 0.0027 to 0.0126 |
| Se–Br from 2.92 Å | 1 | 2.916 | 0.0000 | 0.0040 | 0.0193 | 2.916 to 2.916 | 0.0193 to 0.0193 |

The atoms' vibrations in S20, where β is the reduced partition function ratio for a nominal isotope one unit heavier than the element's mean mass
| Element | Kinetic energy at 300 K (meV) | Mean force constant (N/m) | 1000 ln β per mass unit at 300 K | At 600 K |
| --- | --- | --- | --- | --- |
| N | 69.40 | 773 | 78.93 | 31.16 |
| O | 54.74 | 245 | 36.33 | 10.38 |
| K | 39.78 | 31 | 0.96 | 0.24 |
| Se | 42.37 | 252 | 1.74 | 0.47 |
| Br | 39.75 | 63 | 0.47 | 0.12 |

Limits and warnings
The motion is harmonic, so the peaks are symmetric. These values have no error bar of their own.
For these phonons DFT's structure of S20 was relaxed afresh in the learned potential, which changed it by 0.6% in volume and up to 0.32 Å in an atom's place. The phonons are those of the result, which can differ from the search's structure too.
With the force constants interpolated between the supercell's own wave vectors, S20 has imaginary modes down to 0.28i THz, which are left out of any sum that meets them. At q = (0, 0, 1/2) in the conventional cell's reciprocal axes, interpolation gives 0.28i THz, and a supercell that holds that wave vector gives 0.23 THz. So that mode is an artefact of the interpolation.
In S20 96% of the rms force at 100 K isn't harmonic, so its values at that temperature and above are rough.
No separate long-range electric term is added to the phonons, so the splitting of longitudinal from transverse optical modes is missing at Γ and rough near it.
The K–N shell has no clear end, as the next distance after 3.580 Å is 3.944 Å.

Wall time and hardware
The phonons, the pair distributions and the neutron spectra together, in the learned potential, for S20 (64 atoms in the cell): 82 s on one H100 and 20 CPU cores, both shared with up to five other calculations.
